# Searches of neighbouring compositions: YbTi6CoSbAuF36

DFT here is VASP in r²SCAN+rVV10. “The potential” is a learned interatomic potential.

SbAuF8, as DFT relaxed it:
P2/c; a 6.623, b 5.564, c 9.202, α 90.0, β 127.4, γ 90.0
Sb 2e 0.000 0.369 0.750
Au 2f 0.500 0.105 0.750
F 4g 0.119 0.394 0.429
F 4g 0.910 0.867 0.076
F 4g 0.366 0.868 0.816
F 4g 0.652 0.364 0.686
Sb has 6 F at 1.87–2.00 Å; Au has 4 F at 1.88–2.04 Å.

The relaxation of SbAuF8 on the coarser k-mesh, printed by the script:
step   energy/eV  volume/Å³  force/(eV/Å)  pressure/GPa  cycles
   1  -232.50251     275.41        0.6301         2.845       9
   2  -232.51392    269.937         0.639         3.283      16
   3   -232.6099    270.156        0.0729         0.117      12
   4  -232.59912    268.746        0.0652        -0.009      11
   5   -232.6144    269.541        0.0117         0.042      12

VASP's OSZICAR for SbAuF8, on the final 4×4×3 k-mesh:
       N       E                     dE             d eps       ncg     rms          rms(c)
DAV:   1    -0.232652362998E+03   -0.23265E+03   -0.40232E+00  9552   0.339E+01    0.387E+00
DAV:   2    -0.232611722392E+03    0.40641E-01   -0.41176E-01  9416   0.144E+01    0.454E+00
DAV:   3    -0.232615820008E+03   -0.40976E-02   -0.81240E-02  9744   0.286E+00    0.363E+00
DAV:   4    -0.232616519478E+03   -0.69947E-03   -0.28165E-02  9744   0.354E+00    0.112E+00
DAV:   5    -0.232615193178E+03    0.13263E-02   -0.78788E-03  9712   0.161E+00    0.477E-01
DAV:   6    -0.232614686020E+03    0.50716E-03   -0.31445E-03  9744   0.877E-01    0.125E-01
DAV:   7    -0.232614708342E+03   -0.22321E-04   -0.47553E-04  9712   0.247E-01    0.557E-02
DAV:   8    -0.232614702511E+03    0.58306E-05   -0.53904E-05  6792   0.114E-01
   1 F= -.23261470E+03 E0= -.23261470E+03  d E =-.152121E-23

CoSbAuF10, as DFT relaxed it:
P-1; a 4.979, b 5.222, c 7.424, α 93.1, β 108.1, γ 92.7
Co 1g 0.000 0.500 0.500
Sb 1e 0.500 0.500 0.000
Au 1f 0.500 0.000 0.500
F 2i 0.874 0.192 0.596
F 2i 0.560 0.210 0.858
F 2i 0.743 0.377 0.236
F 2i 0.807 0.685 0.964
F 2i 0.294 0.313 0.437
Co has 6 F at 1.95–2.03 Å; Sb has 6 F at 1.87–1.95 Å; Au has 4 F at 1.97–1.98 Å.

The relaxation of CoSbAuF10 on the coarser k-mesh, printed by the script:
step   energy/eV  volume/Å³  force/(eV/Å)  pressure/GPa  cycles
   1  -143.23751    188.868        0.9201         2.241      38
   2  -143.24733    185.111        0.9033         2.628      20
   3  -143.36006    181.619        0.3166         0.271      29
   4  -143.36601    185.555        0.1593        -0.323      19
   5  -143.37981     183.54        0.0583          0.08      19
   6  -143.38081    182.354         0.051         0.018      27
   7  -143.38233    182.483        0.0233         0.022      17
   8  -143.38208     183.18        0.0252        -0.051      19
   9  -143.38277    182.718        0.0043         0.015      17

VASP's OSZICAR for CoSbAuF10, on the final 5×5×4 k-mesh:
       N       E                     dE             d eps       ncg     rms          rms(c)
DAV:   1     0.266432695858E+04    0.26643E+04   -0.60936E+04 30225   0.104E+04
DAV:   2     0.526212892260E+03   -0.21381E+04   -0.19659E+04 31128   0.235E+03
DAV:   3    -0.973402001115E+02   -0.62355E+03   -0.59364E+03 32224   0.786E+02
DAV:   4    -0.198253680995E+03   -0.10091E+03   -0.98540E+02 31998   0.307E+02
DAV:   5    -0.208507625290E+03   -0.10254E+02   -0.10080E+02 32216   0.904E+01
DAV:   6    -0.209582809529E+03   -0.10752E+01   -0.10569E+01 31008   0.310E+01    0.502E+01
DAV:   7    -0.148137154275E+03    0.61446E+02   -0.13840E+02 29688   0.188E+02    0.485E+01
DAV:   8    -0.144617797311E+03    0.35194E+01   -0.76927E+01 29920   0.190E+02    0.508E+01
DAV:   9    -0.142822691121E+03    0.17951E+01   -0.46513E+00 31768   0.433E+01    0.428E+01
DAV:  10    -0.142832260695E+03   -0.95696E-02   -0.13431E+01 31120   0.820E+01    0.204E+01
DAV:  11    -0.143283509230E+03   -0.45125E+00   -0.10274E+00 31976   0.225E+01    0.165E+01
DAV:  12    -0.143260483377E+03    0.23026E-01   -0.13651E+00 26960   0.467E+01    0.728E+00
DAV:  13    -0.143323440951E+03   -0.62958E-01   -0.71090E-01 32216   0.155E+01    0.401E+00
DAV:  14    -0.143365752309E+03   -0.42311E-01   -0.14670E-01 31768   0.562E+00    0.248E+00
DAV:  15    -0.143362758433E+03    0.29939E-02   -0.12719E-01 27680   0.918E+00    0.160E+00
DAV:  16    -0.143364326936E+03   -0.15685E-02   -0.21903E-02 31984   0.242E+00    0.131E+00
DAV:  17    -0.143369918948E+03   -0.55920E-02   -0.16774E-02 30904   0.291E+00    0.790E-01
DAV:  18    -0.143371160402E+03   -0.12415E-02   -0.37732E-02 31608   0.374E+00    0.538E-01
DAV:  19    -0.143372629885E+03   -0.14695E-02   -0.10655E-02 31832   0.227E+00    0.576E-01
DAV:  20    -0.143372330219E+03    0.29967E-03   -0.60771E-03 29656   0.209E+00    0.194E-01
DAV:  21    -0.143372655427E+03   -0.32521E-03   -0.31188E-03 32032   0.989E-01    0.201E-01
DAV:  22    -0.143372687072E+03   -0.31645E-04   -0.78766E-04 31424   0.755E-01    0.810E-02
DAV:  23    -0.143372856716E+03   -0.16964E-03   -0.69726E-04 21016   0.284E-01    0.711E-02
DAV:  24    -0.143373034612E+03   -0.17790E-03   -0.99991E-04 23528   0.308E-01    0.698E-02
DAV:  25    -0.143373170312E+03   -0.13570E-03   -0.58504E-04 20272   0.237E-01    0.720E-02
DAV:  26    -0.143372921328E+03    0.24898E-03   -0.14307E-03 19920   0.384E-01    0.729E-02
DAV:  27    -0.143372146068E+03    0.77526E-03   -0.11568E-02 28080   0.106E+00    0.860E-02
DAV:  28    -0.143372020451E+03    0.12562E-03   -0.22789E-03 25944   0.466E-01    0.855E-02
DAV:  29    -0.143372500014E+03   -0.47956E-03   -0.54157E-03 26512   0.698E-01    0.911E-02
DAV:  30    -0.143372514974E+03   -0.14960E-04   -0.38714E-05 18008   0.546E-02    0.890E-02
DAV:  31    -0.143373153486E+03   -0.63851E-03   -0.21080E-02 28336   0.136E+00    0.105E-01
DAV:  32    -0.143373789710E+03   -0.63622E-03   -0.14005E-02 30872   0.113E+00    0.113E-01
DAV:  33    -0.143373098414E+03    0.69130E-03   -0.14083E-02 27952   0.113E+00    0.100E-01
DAV:  34    -0.143370574180E+03    0.25242E-02   -0.66950E-02 30560   0.248E+00    0.140E-01
DAV:  35    -0.143372648728E+03   -0.20745E-02   -0.25635E-02 28016   0.152E+00    0.118E-01
DAV:  36    -0.143373274158E+03   -0.62543E-03   -0.22454E-02 31584   0.143E+00    0.135E-01
DAV:  37    -0.143367927470E+03    0.53467E-02   -0.32410E-01 28929   0.549E+00    0.329E-01
DAV:  38    -0.143375300337E+03   -0.73729E-02   -0.63066E-03 28501   0.769E-01    0.298E-01
DAV:  39    -0.143375554128E+03   -0.25379E-03   -0.99070E-04 28944   0.338E-01    0.306E-01
DAV:  40    -0.143375621969E+03   -0.67841E-04   -0.13197E-03 25433   0.378E-01    0.280E-01
DAV:  41    -0.143375611309E+03    0.10660E-04   -0.51224E-03 25704   0.715E-01    0.313E-01
DAV:  42    -0.143375729974E+03   -0.11866E-03   -0.10975E-04 18984   0.130E-01    0.297E-01
DAV:  43    -0.143375932981E+03   -0.20301E-03   -0.15621E-03 21792   0.404E-01    0.296E-01
DAV:  44    -0.143376100679E+03   -0.16770E-03   -0.44075E-03 27936   0.665E-01    0.304E-01
DAV:  45    -0.143376354774E+03   -0.25410E-03   -0.71078E-05 18984   0.119E-01    0.281E-01
DAV:  46    -0.143376587231E+03   -0.23246E-03   -0.62471E-04 19176   0.255E-01    0.272E-01
DAV:  47    -0.143376896220E+03   -0.30899E-03   -0.88141E-04 20520   0.304E-01    0.257E-01
DAV:  48    -0.143377198363E+03   -0.30214E-03   -0.71689E-03 28568   0.840E-01    0.265E-01
DAV:  49    -0.143377540760E+03   -0.34240E-03   -0.34404E-02 30664   0.185E+00    0.278E-01
DAV:  50    -0.143379176469E+03   -0.16357E-02   -0.47661E-03 31346   0.838E-01    0.165E-01
DAV:  51    -0.143377650344E+03    0.15261E-02   -0.79307E-02 29842   0.283E+00    0.286E-01
DAV:  52    -0.143379835764E+03   -0.21854E-02   -0.51643E-03 28939   0.786E-01    0.186E-01
DAV:  53    -0.143379850437E+03   -0.14673E-04   -0.59998E-05 20136   0.788E-02    0.185E-01
DAV:  54    -0.143379847743E+03    0.26941E-05   -0.70644E-06 14115   0.330E-02
   1 F= -.14337985E+03 E0= -.14337985E+03  d E =-.104148E-14  mag=     3.0000

TiAuF7, as DFT relaxed it:
P21; a 5.371, b 5.547, c 8.421, α 90.0, β 96.1, γ 90.0
Ti 2a 0.805 0.460 0.710
Au 2a 0.309 0.079 0.874
F 2a 0.986 0.140 0.744
F 2a 0.499 0.238 0.718
F 2a 0.242 0.923 0.497
F 2a 0.615 0.020 0.001
F 2a 0.620 0.714 0.739
F 2a 0.867 0.427 0.961
F 2a 0.099 0.603 0.725
Ti has 6 F at 1.74–2.12 Å; Au has 4 F at 1.89–1.98 Å.

The relaxation of TiAuF7 on the coarser k-mesh, printed by the script:
step   energy/eV  volume/Å³  force/(eV/Å)  pressure/GPa  cycles
   1  -213.46673    257.035         0.481         1.739      12
   2   -213.4724    251.923        0.4772         2.196      13
   3  -213.52147    247.871        0.1153         0.537      14
   4  -213.51892    251.862        0.1661         -0.67      20
   5  -213.53064    250.057        0.0775        -0.268      14
   6  -213.52927    249.721        0.1269        -0.195      14
   7  -213.53292    250.243        0.0277        -0.088      14
   8  -213.53251    249.067         0.042        -0.064      12
   9  -213.53292    249.462        0.0075         0.042      14

VASP's OSZICAR for TiAuF7, on the final 5×4×3 k-mesh:
       N       E                     dE             d eps       ncg     rms          rms(c)
DAV:   1    -0.213875254897E+03   -0.21388E+03   -0.34913E+00  8624   0.268E+01    0.817E+00
DAV:   2    -0.213569478586E+03    0.30578E+00   -0.73255E-01  9024   0.168E+01    0.456E+00
DAV:   3    -0.213537626131E+03    0.31852E-01   -0.13094E-01  9304   0.734E+00    0.321E+00
DAV:   4    -0.213535914596E+03    0.17115E-02   -0.49172E-02  9512   0.331E+00    0.370E-01
DAV:   5    -0.213533389519E+03    0.25251E-02   -0.94607E-03  9304   0.164E+00    0.175E-01
DAV:   6    -0.213533317998E+03    0.71521E-04   -0.38101E-03  9408   0.659E-01    0.722E-02
DAV:   7    -0.213533325774E+03   -0.77752E-05   -0.41709E-04  9016   0.316E-01    0.188E-02
DAV:   8    -0.213533344141E+03   -0.18368E-04   -0.61978E-05  8064   0.734E-02    0.121E-02
DAV:   9    -0.213533349058E+03   -0.49169E-05   -0.65083E-06  3648   0.546E-02
   1 F= -.21353335E+03 E0= -.21353335E+03  d E =-.108859E-13

SbAuF7, as DFT relaxed it:
P-1; a 5.343, b 5.572, c 16.948, α 91.3, β 90.0, γ 90.0
Sb 2i 0.259 0.210 0.601
Sb 2i 0.240 0.711 0.101
Au 2i 0.779 0.611 0.674
Au 2i 0.721 0.112 0.174
F 2i 0.589 0.777 0.766
F 2i 0.911 0.278 0.266
F 2i 0.418 0.520 0.625
F 2i 0.912 0.076 0.423
F 2i 0.365 0.246 0.497
F 2i 0.559 0.064 0.632
F 2i 0.035 0.593 0.421
F 2i 0.139 0.214 0.706
F 2i 0.535 0.907 0.078
F 2i 0.917 0.979 0.874
F 2i 0.132 0.746 0.997
F 2i 0.410 0.424 0.077
F 2i 0.060 0.434 0.867
F 2i 0.364 0.714 0.206
Sb has 6 F at 1.87–1.96 Å; Au has 4 F at 2.03–2.20 Å.

The relaxation of SbAuF7 on the coarser k-mesh, printed by the script:
step   energy/eV  volume/Å³  force/(eV/Å)  pressure/GPa  cycles
   1  -448.43549    517.809        0.6413         2.292      49
   2  -448.47028    507.521        0.6477         2.836      15
   3  -448.67135     498.43        0.1646        -0.194      18
   4   -448.7229    504.074         0.091         0.091      15
   5  -448.72716     504.23        0.0527         0.076      14
   6  -448.72864    503.239        0.0417         0.073      16
   7  -448.72901    504.417        0.0338        -0.057      15

VASP's OSZICAR for SbAuF7, on the final 5×4×2 k-mesh:
       N       E                     dE             d eps       ncg     rms          rms(c)
DAV:   1    -0.449538613163E+03   -0.44954E+03   -0.14570E+01 17488   0.402E+01    0.184E+01
DAV:   2    -0.450736052862E+03   -0.11974E+01   -0.37231E+01 16088   0.391E+01    0.286E+01
DAV:   3    -0.448636207080E+03    0.20998E+01   -0.22840E+00 14936   0.191E+01    0.115E+01
DAV:   4    -0.448816103391E+03   -0.17990E+00   -0.70383E-01 18216   0.545E+00    0.121E+01
DAV:   5    -0.448773270680E+03    0.42833E-01   -0.84242E-02 17776   0.319E+00    0.115E+01
DAV:   6    -0.448792724785E+03   -0.19454E-01   -0.24127E-01 16688   0.578E+00    0.626E+00
DAV:   7    -0.448971718161E+03   -0.17899E+00   -0.45811E-01 17552   0.701E+00    0.111E+01
DAV:   8    -0.448753329799E+03    0.21839E+00   -0.39099E-01 16616   0.560E+00    0.780E+00
DAV:   9    -0.448733667208E+03    0.19663E-01   -0.61448E-02 18216   0.212E+00    0.738E+00
DAV:  10    -0.448716915361E+03    0.16752E-01   -0.20685E-02 18216   0.149E+00    0.639E+00
DAV:  11    -0.448706892654E+03    0.10023E-01   -0.90755E-03 18216   0.794E-01    0.595E+00
DAV:  12    -0.448688905509E+03    0.17987E-01   -0.82606E-03 16656   0.142E+00    0.464E+00
DAV:  13    -0.448654547022E+03    0.34358E-01   -0.78981E-02 16600   0.341E+00    0.157E+00
DAV:  14    -0.448658303440E+03   -0.37564E-02   -0.57256E-02 18048   0.174E+00    0.951E-01
DAV:  15    -0.448658891240E+03   -0.58780E-03   -0.45859E-03 16320   0.721E-01    0.101E+00
DAV:  16    -0.448659004570E+03   -0.11333E-03   -0.89818E-04 16768   0.263E-01    0.102E+00
DAV:  17    -0.448659061870E+03   -0.57301E-04   -0.16696E-04 12392   0.153E-01    0.105E+00
DAV:  18    -0.448658986647E+03    0.75223E-04   -0.65912E-04 13248   0.277E-01    0.816E-01
DAV:  19    -0.448660353278E+03   -0.13666E-02   -0.72807E-03 16736   0.130E+00    0.547E-01
DAV:  20    -0.448660263014E+03    0.90264E-04   -0.33581E-03 17376   0.546E-01    0.538E-01
DAV:  21    -0.448660088846E+03    0.17417E-03   -0.41235E-04 15312   0.196E-01    0.437E-01
DAV:  22    -0.448659805177E+03    0.28367E-03   -0.52926E-05  8560   0.137E-01    0.381E-01
DAV:  23    -0.448659849809E+03   -0.44632E-04   -0.32511E-05  7896   0.102E-01    0.366E-01
DAV:  24    -0.448659538218E+03    0.31159E-03   -0.15867E-04 10896   0.195E-01    0.304E-01
DAV:  25    -0.448659565162E+03   -0.26944E-04   -0.11623E-04 10688   0.956E-02    0.286E-01
DAV:  26    -0.448659563325E+03    0.18365E-05   -0.91381E-06  5680   0.591E-02
   1 F= -.44865956E+03 E0= -.44865956E+03  d E =-.671878E-23

SbF5, as DFT relaxed it:
I4/m; a 6.252, b 6.252, c 4.055, α 90.0, β 90.0, γ 90.0
Sb 2a 0.000 0.000 0.000
F 8h 0.091 0.283 0.000
F 2b 0.000 0.000 0.500
Sb has 6 F at 1.86–2.03 Å.

The relaxation of SbF5 on the coarser k-mesh, printed by the script:
step  energy/eV  volume/Å³  force/(eV/Å)  pressure/GPa  cycles
   1  -53.82195     88.633        0.1009        -1.509      12
   2   -53.8356      86.87        0.0824        -1.272      10
   3  -53.86669     81.598        0.0035        -0.416      12
   4  -53.86737     77.493        0.0653         0.733      11
   5  -53.87057     79.522        0.0063        -0.043      13
   6  -53.87056     79.251        0.0097        -0.021      11

VASP's OSZICAR for SbF5, on the final 7×5×5 k-mesh:
       N       E                     dE             d eps       ncg     rms          rms(c)
DAV:   1    -0.538802781594E+02   -0.53880E+02   -0.11073E+00  9232   0.342E+01    0.154E+00
DAV:   2    -0.538713658408E+02    0.89123E-02   -0.97993E-02 11880   0.932E+00    0.925E-01
DAV:   3    -0.538705530728E+02    0.81277E-03   -0.16508E-02 12832   0.429E+00    0.577E-01
DAV:   4    -0.538708927997E+02   -0.33973E-03   -0.23633E-03 12840   0.744E-01    0.293E-01
DAV:   5    -0.538708999998E+02   -0.72001E-05   -0.11089E-04 12440   0.212E-01    0.626E-02
DAV:   6    -0.538708940431E+02    0.59567E-05   -0.21272E-05 12376   0.236E-01    0.969E-03
DAV:   7    -0.538708901412E+02    0.39019E-05   -0.34091E-06  6752   0.757E-02    0.270E-03
DAV:   8    -0.538708892725E+02    0.86873E-06   -0.62960E-07  5448   0.237E-02
   1 F= -.53870889E+02 E0= -.53870889E+02  d E =-.100504E-34

AuF3, as DFT relaxed it:
P6122; a 4.983, b 4.983, c 16.605, α 90.0, β 90.0, γ 120.0
Au 6b 0.766 0.531 0.750
F 12c 0.778 0.457 0.162
F 6a 0.141 0.000 0.000
Au has 4 F at 1.90–2.01 Å.

The relaxation of AuF3 on the coarser k-mesh, printed by the script:
step   energy/eV  volume/Å³  force/(eV/Å)  pressure/GPa  cycles
   1  -374.31084    374.243        0.1617        -1.473       9
   2  -374.35379    366.797         0.162        -0.895      27
   3  -374.38723    357.555         0.033        -0.266      15
   4  -374.38253    350.825        0.0159         0.442      18
   5     -374.39    354.488        0.0097         0.192      13
   6  -374.39093    357.029        0.0046        -0.075      12

VASP's OSZICAR for AuF3, on the final 5×5×2 k-mesh:
       N       E                     dE             d eps       ncg     rms          rms(c)
DAV:   1    -0.374396480226E+03   -0.37440E+03   -0.48560E+00  4992   0.196E+01    0.104E+01
DAV:   2    -0.374388472469E+03    0.80078E-02   -0.26380E-01  5824   0.579E+00    0.553E+00
DAV:   3    -0.374394159048E+03   -0.56866E-02   -0.30605E-02  5816   0.157E+00    0.150E+00
DAV:   4    -0.374394714495E+03   -0.55545E-03   -0.24340E-03  5936   0.601E-01    0.184E-01
DAV:   5    -0.374394735242E+03   -0.20747E-04   -0.34755E-04  5944   0.214E-01    0.891E-02
DAV:   6    -0.374394764622E+03   -0.29380E-04   -0.13496E-04  4872   0.892E-02    0.534E-02
DAV:   7    -0.374394772216E+03   -0.75939E-05   -0.11303E-05  2256   0.646E-02    0.195E-02
DAV:   8    -0.374394774388E+03   -0.21717E-05   -0.61182E-06  1976   0.269E-02
   1 F= -.37439477E+03 E0= -.37439477E+03  d E =-.243532E-19

Sb2AuF12, as DFT relaxed it:
P-1; a 5.038, b 5.246, c 8.488, α 101.5, β 90.2, γ 107.8
Sb 2i 0.255 0.038 0.775
Au 1h 0.500 0.500 0.500
F 2i 0.822 0.738 0.372
F 2i 0.373 0.743 0.226
F 2i 0.343 0.785 0.874
F 2i 0.878 0.825 0.726
F 2i 0.312 0.813 0.567
F 2i 0.173 0.258 0.955
Sb has 6 F at 1.86–2.00 Å; Au has 4 F at 2.12–2.17 Å.

The relaxation of Sb2AuF12 on the coarser k-mesh, printed by the script:
step   energy/eV  volume/Å³  force/(eV/Å)  pressure/GPa  cycles
   1  -166.03732    226.676        0.4504        -1.537      22
   2  -166.06495    222.169        0.4582        -1.264      14
   3  -166.10694     216.18        0.2936        -0.694      14
   4  -166.12963    211.072         0.138        -0.239      14
   5  -166.13417    207.791        0.0869          0.07      13
   6  -166.13692    208.813        0.0639         0.084      12
   7  -166.13746    210.195        0.0333        -0.051      13
   8  -166.13829    209.657        0.0231          0.03      13
   9  -166.13869    208.964         0.025        -0.036      13
  10  -166.13901    208.879        0.0117         0.014      13

VASP's OSZICAR for Sb2AuF12, on the final 5×5×3 k-mesh:
       N       E                     dE             d eps       ncg     rms          rms(c)
DAV:   1     0.276969738878E+04    0.27697E+04   -0.60362E+04 24080   0.131E+04
DAV:   2     0.769671306766E+03   -0.20000E+04   -0.17904E+04 24520   0.303E+03
DAV:   3    -0.351443657688E+02   -0.80482E+03   -0.77313E+03 25480   0.820E+02
DAV:   4    -0.204759870877E+03   -0.16962E+03   -0.16669E+03 26038   0.367E+02
DAV:   5    -0.223446750854E+03   -0.18687E+02   -0.18518E+02 26448   0.115E+02
DAV:   6    -0.225189926880E+03   -0.17432E+01   -0.17294E+01 26144   0.379E+01    0.452E+01
DAV:   7    -0.168374399384E+03    0.56816E+02   -0.32360E+01 24528   0.154E+02    0.354E+01
DAV:   8    -0.165979517444E+03    0.23949E+01   -0.86038E+00 26448   0.932E+01    0.266E+01
DAV:   9    -0.166112429183E+03   -0.13291E+00   -0.49517E+00 26448   0.606E+01    0.162E+01
DAV:  10    -0.166145735833E+03   -0.33307E-01   -0.16786E+00 25440   0.173E+01    0.467E+00
DAV:  11    -0.166146820052E+03   -0.10842E-02   -0.17378E-01 26448   0.509E+00    0.231E+00
DAV:  12    -0.166140230314E+03    0.65897E-02   -0.13774E-02 26448   0.251E+00    0.120E+00
DAV:  13    -0.166139504320E+03    0.72599E-03   -0.64971E-03 26440   0.196E+00    0.371E-01
DAV:  14    -0.166139931197E+03   -0.42688E-03   -0.21358E-03 26128   0.617E-01    0.143E-01
DAV:  15    -0.166139989058E+03   -0.57861E-04   -0.28313E-04 24744   0.245E-01    0.969E-02
DAV:  16    -0.166140019923E+03   -0.30865E-04   -0.93143E-05 25800   0.971E-02    0.343E-02
DAV:  17    -0.166140039556E+03   -0.19632E-04   -0.38099E-05 20944   0.695E-02    0.108E-02
DAV:  18    -0.166140041579E+03   -0.20230E-05   -0.65421E-06 12504   0.465E-02
   1 F= -.16614004E+03 E0= -.16614004E+03  d E =-.394989E-15  mag=     1.0000

The lowest states of the two searches for SbAuF6, in the potential:
group  atoms  Å³/atom  meV/atom
P-1       16    14.63       0.0
C2        16    15.06       1.1
P-1       16    15.04       3.2
P-1       16    15.04       3.2
P-1       16    14.91       3.7
P-1       16    14.92       3.7
C2/m      16    15.38       4.2
C2/m      16    15.37       4.2
P-1       32    14.95       4.6
P1        32    14.77       5.1
P1        16    14.58       6.2
P21       32    15.41       6.7

The lowest of them:
P-1; a 5.038, b 6.344, c 7.802, α 72.2, β 81.7, γ 82.8
Sb 2i 0.251 0.710 0.711
Au 2i 0.762 0.082 0.906
F 2i 0.333 0.675 0.956
F 2i 0.652 0.002 0.335
F 2i 0.857 0.236 0.516
F 2i 0.595 0.592 0.654
F 2i 0.109 0.182 0.207
F 2i 0.134 0.427 0.802
Sb has 6 F at 1.85–1.95 Å; Au has 2 F at 2.11 Å.

The lowest states of the two searches for SbAuF7, in the potential:
group    atoms  Å³/atom  meV/atom
P21/c       36    14.38       0.0
P21/c       36    14.38       0.0
P212121     36    14.55       0.9
P1          36    14.58       1.7
P1          36    14.58       1.7
P21/c       36    14.59       2.2
P1          36    14.73       2.7
Pc          36    14.76       2.9
Pc          36    14.76       2.9
P21         36    14.86       3.5
P21         36    14.79       3.9
P-1         18    14.25       4.4

The lowest of them:
P-1; a 5.366, b 5.637, c 17.122, α 91.1, β 90.0, γ 90.0
Sb 2i 0.264 0.215 0.602
Sb 2i 0.237 0.716 0.102
Au 2i 0.781 0.616 0.677
Au 2i 0.719 0.117 0.177
F 2i 0.603 0.781 0.770
F 2i 0.896 0.283 0.270
F 2i 0.434 0.511 0.625
F 2i 0.914 0.060 0.420
F 2i 0.356 0.253 0.499
F 2i 0.557 0.061 0.629
F 2i 0.024 0.586 0.415
F 2i 0.158 0.216 0.706
F 2i 0.524 0.915 0.085
F 2i 0.933 0.988 0.874
F 2i 0.145 0.754 0.999
F 2i 0.416 0.442 0.080
F 2i 0.056 0.439 0.871
F 2i 0.343 0.718 0.207
Sb has 6 F at 1.85–1.94 Å; Au has 4 F at 2.03–2.20 Å.

The lowest states of the two searches for SbAuF8, in the potential:
group  atoms  Å³/atom  meV/atom
P2/c      20    13.77       0.0
P2/c      20    13.77       0.0
P-1       20    14.54       6.4
P-1       20    14.56       6.4
P-1       20    14.46       7.5
P1        10    14.43       8.6
P1        10    14.44       8.6
Pc        20    14.55      10.0
Pc        20    14.80      10.0
Pmmn      20    14.78      10.3
P-1       20    14.45      10.7
P21       20    14.41      10.7

The lowest of them:
P2/c; a 6.622, b 5.604, c 9.302, α 90.0, β 127.1, γ 90.0
Sb 2e 0.000 0.368 0.250
Au 2f 0.500 0.108 0.250
F 4g 0.118 0.398 0.924
F 4g 0.908 0.863 0.579
F 4g 0.363 0.873 0.311
F 4g 0.660 0.362 0.192
Sb has 6 F at 1.85–1.98 Å; Au has 4 F at 1.87–2.03 Å.

The lowest states of the two searches for AuF2, in the potential:
group   atoms  Å³/atom  meV/atom
P41212     24    14.48       0.0
P41212     24    14.48       0.0
P41212     24    16.26      11.2
P41212     24    16.26      11.2
P21/c      12    14.13      15.8
P21/c      12    14.14      15.8
P1         48    14.86      23.4
P1         48    14.86      23.4
C2/m        6    14.53      24.8
C2/m        6    14.53      24.8
P-1        12    14.30      25.8
P-1         9    14.38      31.3

The lowest of them:
P41212; a 4.583, b 4.583, c 16.546, α 90.0, β 90.0, γ 90.0
Au 8b 0.537 0.331 0.063
F 8b 0.285 0.002 0.056
F 8b 0.802 0.665 0.076
Au has 3 F at 1.90–2.12 Å; Au–Au contacts of 2.49 Å.

The lowest states of the two searches for TiAuF6, in the potential:
group  atoms  Å³/atom  meV/atom
P-1       16    13.86       0.0
P-1       16    14.39       2.1
P-1       16    14.39       2.1
P-1       32    14.68       4.0
P-1       16    13.52       4.7
C2/m      16    16.63       5.6
P-1       16    14.02       6.6
P-1       16    14.02       6.6
P-1       16    14.50       6.6
P-1       16    14.30       7.5
P-1       16    14.30       7.5
C2/c      16    14.10       7.6

The lowest of them:
P-1; a 5.320, b 5.442, c 7.853, α 101.4, β 95.4, γ 90.5
Ti 2i 0.189 0.695 0.280
Au 2i 0.531 0.188 0.122
F 2i 0.305 0.637 0.031
F 2i 0.073 0.158 0.811
F 2i 0.484 0.473 0.696
F 2i 0.166 0.785 0.502
F 2i 0.605 0.989 0.714
F 2i 0.949 0.610 0.770
Ti has 6 F at 1.74–2.07 Å; Au has 3 F at 1.93–2.11 Å; Au–Au contacts of 2.50 Å.

The lowest states of the two searches for Ti2AuF10, in the potential:
group  atoms  Å³/atom  meV/atom
P-1       26    13.14       0.0
P-1       26    13.13       0.0
P21/c     26    14.35       6.7
C2        26    14.71       7.0
P-1       13    13.76       7.2
P-1       13    13.76       7.2
P-1       26    13.85       8.0
P-1       26    13.85       8.0
P-1       13    13.72       8.8
P-1       13    13.73       8.8
P1        52    14.36       8.9
C2        52    14.64       9.8

The lowest of them:
P-1; a 5.327, b 7.745, c 9.319, α 112.8, β 101.0, γ 95.6
Ti 2i 0.714 0.813 0.279
Ti 2i 0.188 0.705 0.883
Au 2i 0.541 0.330 0.451
F 2i 0.984 0.914 0.243
F 2i 0.505 0.308 0.233
F 2i 0.120 0.184 0.536
F 2i 0.547 0.252 0.918
F 2i 0.411 0.673 0.338
F 2i 0.926 0.655 0.954
F 2i 0.997 0.358 0.319
F 2i 0.235 0.953 0.953
F 2i 0.584 0.039 0.366
F 2i 0.761 0.560 0.174
Ti has 6 F at 1.72–2.13 Å; Au has 3 F at 1.94–2.13 Å; Au–Au contacts of 2.54 Å.

The lowest states of the two searches for Ti3AuF14, in the potential:
group  atoms  Å³/atom  meV/atom
P-1       36    14.71       0.0
P-1       36    14.70       0.0
P-1       36    14.09       0.2
P-1       36    14.10       0.2
C2/c      36    14.92       0.3
P-1       36    14.91       0.3
P-1       36    14.20       0.8
P-1       36    14.18       2.2
P1        54    14.22       5.7
P1        36    14.29       7.0
P1        36    14.50       8.5
P1        36    14.60       9.3

The lowest of them:
P-1; a 5.314, b 8.600, c 12.561, α 104.3, β 91.8, γ 106.8
Ti 2i 0.882 0.999 0.246
Ti 2i 0.896 0.615 0.852
Ti 2i 0.726 0.617 0.354
Au 1d 0.500 0.000 0.000
Au 1f 0.500 0.000 0.500
F 2i 0.314 0.269 0.093
F 2i 0.812 0.244 0.054
F 2i 0.445 0.024 0.843
F 2i 0.365 0.511 0.274
F 2i 0.991 0.057 0.881
F 2i 0.852 0.493 0.230
F 2i 0.735 0.774 0.254
F 2i 0.199 0.547 0.085
F 2i 0.986 0.231 0.247
F 2i 0.414 0.239 0.549
F 2i 0.947 0.263 0.592
F 2i 0.165 0.030 0.335
F 2i 0.695 0.064 0.371
F 2i 0.318 0.539 0.577
Ti has 6 F at 1.73–2.05 Å; Au has 4 F at 2.05–2.20 Å.

The lowest states of the two searches for Ti2AuF9, in the potential:
group  atoms  Å³/atom  meV/atom
P-1       24    14.53       0.0
P-1       24    14.52       0.0
P-1       24    14.31       1.0
P-1       24    14.31       1.1
P-1       24    14.45       1.1
P-1       24    14.43       1.1
Cc        24    14.42       1.2
P-1       24    14.63       1.3
C2        24    14.42       1.3
C2        12    14.38       1.5
P-1       24    14.20       1.8
P1        24    14.41       1.9

The lowest of them:
P-1; a 5.263, b 8.207, c 8.825, α 102.9, β 94.8, γ 108.0
Ti 2i 0.265 0.514 0.742
Ti 2i 0.640 0.217 0.833
Au 2i 0.970 0.102 0.387
F 2i 0.346 0.695 0.936
F 2i 0.500 0.349 0.343
F 2i 0.468 0.571 0.162
F 2i 0.626 0.169 0.628
F 2i 0.266 0.094 0.810
F 2i 0.814 0.695 0.415
F 2i 0.275 0.963 0.132
F 2i 0.019 0.438 0.329
F 2i 0.992 0.632 0.138
Ti has 6 F at 1.74–2.05 Å; Au has 2 F at 2.07–2.08 Å.

The lowest states of the two searches for TiAuF7, in the potential:
group  atoms  Å³/atom  meV/atom
P21       18    14.28       0.0
P21       18    14.27       0.0
Cc        18    14.04       0.7
Cc        18    14.05       0.7
P21       18    14.64       1.9
P-1       18    14.52       4.3
P-1       18    14.51       4.3
P21       18    14.67       5.4
P1        18    14.55       5.9
Pc        18    15.00       7.0
Cc        18    14.94       7.8
P-1       18    14.81       8.3

The lowest of them:
P21; a 5.376, b 5.794, c 8.307, α 90.0, β 96.6, γ 90.0
Ti 2a 0.805 0.461 0.711
Au 2a 0.322 0.081 0.871
F 2a 0.000 0.164 0.750
F 2a 0.507 0.237 0.717
F 2a 0.234 0.923 0.498
F 2a 0.628 0.002 0.990
F 2a 0.602 0.692 0.734
F 2a 0.847 0.429 0.965
F 2a 0.087 0.615 0.732
Ti has 6 F at 1.74–2.10 Å; Au has 4 F at 1.87–1.96 Å.

The lowest states of the two searches for CoSbAuF10, in the potential:
group  atoms  Å³/atom  meV/atom
P-1       13    14.53       0.0
P-1       13    14.53       0.0
P-1       26    14.31       1.5
P-1       26    14.76       2.4
P-1       26    14.75       2.4
P-1       26    14.35       2.7
Pc        26    14.81       3.2
P-1       13    15.10       3.8
P-1       13    15.10       3.9
P-1       13    14.94       4.1
P-1       26    14.96       4.1
P-1       13    14.75       4.8

The lowest of them:
P-1; a 5.034, b 5.315, c 7.499, α 93.9, β 109.0, γ 92.1
Co 1g 0.000 0.500 0.500
Sb 1e 0.500 0.500 0.000
Au 1f 0.500 0.000 0.500
F 2i 0.860 0.187 0.586
F 2i 0.556 0.213 0.862
F 2i 0.751 0.388 0.231
F 2i 0.795 0.677 0.957
F 2i 0.308 0.306 0.448
Co has 6 F at 2.01–2.03 Å; Sb has 6 F at 1.85–1.93 Å; Au has 4 F at 1.92 Å.

The lowest states of the two searches for TiSbAuF11, in the potential:
group  atoms  Å³/atom  meV/atom
P1        14    14.69       0.0
P1        14    14.69       0.0
P1        28    14.76       1.4
Pc        28    14.75       1.4
Cc        28    14.90       2.3
Pc        28    14.77       2.6
P1        28    14.76       3.2
P1        14    15.00       3.4
P1        14    14.99       3.4
P1        28    14.99       3.5
Pc        28    14.77       3.6
P21       28    14.79       3.7

The lowest of them:
P1; a 5.396, b 5.478, c 7.402, α 105.6, β 102.1, γ 90.2
Ti 0.574 0.530 0.719
Sb 0.012 0.762 0.227
Au 0.090 0.049 0.755
F 0.450 0.416 0.477
F 0.428 0.266 0.786
F 0.716 0.650 0.013
F 0.910 0.524 0.339
F 0.193 0.522 0.085
F 0.307 0.731 0.777
F 0.755 0.821 0.716
F 0.291 0.884 0.432
F 0.874 0.359 0.720
F 0.811 0.994 0.354
F 0.090 0.994 0.098
Ti has 6 F at 1.71–2.08 Å; Sb has 6 F at 1.86–1.96 Å; Au has 4 F at 2.11–2.12 Å.

The lowest states of the two searches for YbTiAuF10, in the potential:
group  atoms  Å³/atom  meV/atom
P2/c      52    14.11       0.0
Cc        26    14.02       0.8
P-1       26    14.46       4.7
P1        26    14.12      10.8
P-1       26    14.24      11.1
P1        52    13.96      11.3
P-1       26    14.40      11.7
P1        52    14.17      13.9
P2/c      26    14.62      14.1
P1        52    13.79      14.5
P-1       26    14.64      16.2
P1        26    14.13      18.9

The lowest of them:
P2/c; a 9.976, b 7.965, c 9.231, α 90.0, β 90.7, γ 90.0
Yb 2e 0.000 0.247 0.250
Yb 2f 0.500 0.746 0.750
Ti 4g 0.758 0.568 0.446
Au 4g 0.740 0.942 0.051
F 4g 0.843 0.855 0.892
F 4g 0.767 0.394 0.570
F 4g 0.635 0.968 0.705
F 4g 0.904 0.331 0.050
F 4g 0.903 0.020 0.141
F 4g 0.640 0.671 0.583
F 4g 0.579 0.144 0.461
F 4g 0.876 0.537 0.819
F 4g 0.613 0.537 0.849
F 4g 0.744 0.241 0.843
Yb has 8 F at 2.18–2.28 Å; Ti has 6 F at 1.80–1.92 Å; Au has 4 F at 1.92 Å.
